# A search for the easiest hydrolysis for S9: Ra2HoIn2I13

Its self-consistent runs, the preliminary ones and those for corrections included. Energies and band edges depend on the cutoff and k-points, and different programs and functionals share no zero
| Program | Functional | Cutoff (eV) | Cell | Å³/atom | k-points | Energy (eV) | Pressure (GPa) | Largest force (eV/Å) |
| --- | --- | --- | --- | --- | --- | --- | --- | --- |
| VASP | r2scan+rvv10 (spin, 4f in the core) | 500 | Ho2I6 | 47.050 | 4 | −224.04359 |  | 0.0555 |
| VASP | r2scan+rvv10 (4f in the core) | 600 | Ho2I6 | 41.946 | 4 | −224.14514 | 0.015 | 0.0027 |
| VASP | r2scan+rvv10 (4f in the core) | 600 | Ho2I6 | 41.854 | 4 | −224.18281 | 0.009 | 0.0029 |
| VASP | r2scan+rvv10 (4f in the core) | 600 | Ho2I6 | 41.854 | 14 | −224.18326 | 0.004 | 0.0034 |
| VASP | r2scan+rvv10 (spin) | 500 | In2I6 | 41.817 | 10 | −195.37711 |  | 0.0607 |
| VASP | r2scan+rvv10 | 600 | In2I6 | 39.793 | 6 | −195.40604 | 0.001 | 0.0163 |
| VASP | r2scan+rvv10 | 600 | In2I6 | 39.793 | 24 | −195.42696 | −0.045 | 0.0297 |
| VASP | r2scan+rvv10 (spin) | 500 | Ra4I8 | 45.977 | 6 | −475.64024 |  | 0.1343 |
| VASP | r2scan+rvv10 | 600 | Ra4I8 | 44.560 | 5 | −475.71746 | 0.016 | 0.0119 |
| VASP | r2scan+rvv10 | 600 | Ra4I8 | 44.560 | 16 | −475.74414 | −0.025 | 0.0195 |
| VASP | r2scan+rvv10 (spin) | 500 | Ra1I8In2 | 57.382 | 4 | −313.45057 |  | 0.1263 |
| VASP | r2scan+rvv10 | 600 | Ra1I8In2 | 47.388 | 4 | −313.82586 | 0.010 | 0.0277 |
| VASP | r2scan+rvv10 | 600 | Ra1I8In2 | 47.654 | 4 | −313.80471 | −0.018 | 0.0197 |
| VASP | r2scan+rvv10 | 600 | Ra1I8In2 | 47.654 | 16 | −313.83330 | −0.040 | 0.0415 |
| VASP | r2scan+rvv10 | 600 | O1H2 | 650.000 | 1 | −15.06425 | −0.002 | 0.0013 |
| VASP | r2scan+rvv10 | 600 | O1H2 | 650.000 | 1 | −15.06426 | −0.002 | 0.0012 |
| VASP | r2scan+rvv10 | 600 | H1I1 | 975.000 | 1 | −27.42245 | 0.003 | 0.0047 |
| VASP | r2scan+rvv10 | 600 | H1I1 | 975.000 | 1 | −27.42405 | −0.000 | 0.0124 |
| VASP | r2scan+rvv10 (spin, 4f in the core) | 500 | Ho2I2O2 | 24.105 | 9 | −143.85429 |  | 0.0517 |
| VASP | r2scan+rvv10 (4f in the core) | 600 | Ho2I2O2 | 23.273 | 9 | −143.87211 | 0.117 | 0.0106 |
| VASP | r2scan+rvv10 (4f in the core) | 600 | Ho2I2O2 | 23.273 | 26 | −143.87332 | 0.088 | 0.0113 |
